# A search for spin spirals for S2: LiCrGaCuCl6

Its self-consistent runs, the preliminary ones and those for corrections included. Energies and band edges depend on the cutoff and k-points, and different programs and functionals share no zero. A gap that is reported also takes in k-points off these meshes
| Program | Functional | Cutoff (eV) | Cell | Å³/atom | k-points | Energy (eV) | Band edges on its mesh (eV) | Pressure (GPa) | Largest force (eV/Å) |
| --- | --- | --- | --- | --- | --- | --- | --- | --- | --- |
| Our DFT code | r2scan+rvv10 (spin) | 500 | Li2Cu2Ga2Cr2Cl12 | 22.456 | 50 | −41032.88427 | 4.7640 5.8504 | −0.162 | 0.0344 |
| Our DFT code | r2scan+rvv10 (spin) | 500 | Li4Cu4Ga4Cr4Cl24 | 22.456 | 26 | −82065.72915 | 4.7669 5.8805 | −0.117 | 0.0814 |
| Our DFT code | r2scan+rvv10 (spin) | 500 | Li4Cu4Ga4Cr4Cl24 | 22.456 | 26 | −82065.74640 | 4.7492 5.8626 | −0.133 | 0.0699 |
| Our DFT code | r2scan+rvv10 (spin) | 500 | Li4Cu4Ga4Cr4Cl24 | 22.456 | 26 | −82065.75239 | 4.7367 5.8564 | −0.141 | 0.0886 |
| Our DFT code | r2scan+rvv10 (spin) | 500 | Li4Cu4Ga4Cr4Cl24 | 22.456 | 26 | −82065.72620 | 4.7495 5.8694 | −0.110 | 0.0574 |
| Our DFT code | r2scan+rvv10 (spin) | 500 | Li4Cu4Ga4Cr4Cl24 | 22.456 | 26 | −82065.73359 | 4.7468 5.8985 | −0.117 | 0.0788 |
| Our DFT code | r2scan+rvv10 (spin) | 500 | Li4Cu4Ga4Cr4Cl24 | 22.456 | 26 | −82065.73807 | 4.7927 5.8678 | −0.124 | 0.0682 |
| Our DFT code | r2scan+rvv10 (spin) | 500 | Li4Cu4Ga4Cr4Cl24 | 22.456 | 26 | −82065.73925 | 4.7972 5.8533 | −0.125 | 0.0889 |
| Our DFT code | r2scan+rvv10 (spin) | 500 | Li4Cu4Ga4Cr4Cl24 | 22.456 | 26 | −82065.74508 | 4.7624 5.8762 | −0.134 | 0.0740 |
| Our DFT code | r2scan+rvv10 (spin) | 500 | Li4Cu4Ga4Cr4Cl24 | 22.456 | 26 | −82065.73899 | 4.7997 5.8511 | −0.125 | 0.0724 |
| Our DFT code | r2scan+rvv10 (spin) | 500 | Li4Cu4Ga4Cr4Cl24 | 22.456 | 26 | −82065.72914 | 4.7669 5.8811 | −0.117 | 0.0813 |
| Our DFT code | r2scan+rvv10 (spin) | 500 | Li2Cu2Ga2Cr2Cl12 | 22.456 | 50 | −41032.85436 | 4.8348 5.8564 | −0.086 | 0.0256 |
| Our DFT code | r2scan+rvv10 (spin) | 500 | Li4Cu4Ga4Cr4Cl24 | 22.456 | 26 | −82065.70874 | 4.8348 5.8557 | −0.086 | 0.0256 |
| Our DFT code | r2scan+rvv10 (spin) | 500 | Li4Cu4Ga4Cr4Cl24 | 22.456 | 26 | −82065.70875 | 4.8348 5.8564 | −0.086 | 0.0256 |
| Our DFT code | r2scan+rvv10 (spin) | 500 | Li4Cu4Ga4Cr4Cl24 | 22.456 | 26 | −82065.70875 | 4.8348 5.8557 | −0.086 | 0.0256 |
| Our DFT code | r2scan+rvv10 (spin) | 500 | Li4Cu4Ga4Cr4Cl24 | 22.456 | 26 | −82065.70873 | 4.8348 5.8565 | −0.086 | 0.0256 |
| Our DFT code | r2scan+rvv10 (spin) | 500 | Li4Cu4Ga4Cr4Cl24 | 22.456 | 26 | −82065.70872 | 4.8348 5.8525 | −0.086 | 0.0256 |
